# Charges and bonding: Li4Fe2SnBr14, polymorph S271

The nominal charges in Li4Fe2SnBr14 are Li +1, Fe +3, Sn +4 and Br -1.

Charges and bonding of Li4Fe2SnBr14 in polymorph S271
Structure: S271 (P-1), 21 atoms
Spins: collinear, with opposed sublattices, the lowest order found in this cell; U − J: Fe 2.2 eV, as calculated in VASP for this composition, chosen within the range tried to match HSE06's moment
Method: Bader basins of the density in r²SCAN+U with rVV10, by critic2

Bader charges (e) and basin volumes (Å³), as each element's mean (± is the change with lighter settings and to HSE06, and at least 0.01)
Li: +0.91 ± 0.01, nominal charge +1, volume 4.0
Fe: +1.42 ± 0.01, nominal charge +3, volume 12.1
Sn: +1.78 ± 0.01, nominal charge +4, volume 14.6
Br: -0.59 ± 0.01, nominal charge -1, volume 38.4, sites from -0.62 to -0.53
Nominal charges are assumed with the formula, for every polymorph alike, and need not be this structure's oxidation states

Hirshfeld charges (e), as each element's mean
Li +0.10, Fe +0.36, Sn +0.45, Br -0.11

Least density on the line between neighbours (e/Å³), as a mean, with their mean distance and the ELF there
Fe–Br: 0.54 at 2.35 Å, ELF 0.39
Sn–Br: 0.42 at 2.62 Å, ELF 0.40
Li–Br: 0.07 at 2.76 Å, ELF 0.01

Range of the smooth density's electrostatic energy at the nuclei, among each element's sites (eV; not core levels: no exchange, correlation or one-centre terms)
Li 0.21, Fe 0.00, Sn 0.00, Br 0.35

Moments of 0.1 μB or more, in spheres (radii Fe 1.05 Å, Br 1.05 Å; the spin outside is missed, so projected moments can be larger)
Fe +3.91, -3.91; Br +0.14, -0.11, -0.14, +0.11, +0.12, -0.14, +0.14, -0.12

Wall time and hardware
r²SCAN+rVV10+U, self-consistent (for the charges), in VASP at 600 eV, 21 atoms of S271 (P-1), 20 k-points, 105 bands: 661 s on 60 CPU cores (AMD EPYC)
r²SCAN+rVV10+U, ELF of converged orbitals (for the charges), in VASP at 600 eV, 21 atoms of S271 (P-1), 20 k-points, 120 bands: 15 s on 60 CPU cores (AMD EPYC)
Bader basins in critic2, 21 atoms of S271 (P-1), grid 120×120×240: 9.0 s with 16 CPU threads (AMD EPYC)
Hirshfeld charges in critic2, 21 atoms of S271 (P-1), grid 120×120×240: 15.9 s with 16 CPU threads (AMD EPYC)
